# Searches of neighbouring compositions: Na2Li2TiSiF12

DFT here is VASP in r²SCAN+rVV10. “The potential” is a learned interatomic potential.

Na3Li3Ti2Si2F22, as DFT relaxed it:
P1; a 4.984, b 5.033, c 15.373, α 96.9, β 99.0, γ 90.9
Na 0.976 0.075 0.097
Na 0.533 0.647 0.234
Na 0.135 0.720 0.445
Li 0.643 0.230 0.444
Li 0.247 0.169 0.663
Li 0.572 0.169 0.816
Ti 0.060 0.673 0.798
Ti 0.448 0.533 0.019
Si 0.693 0.782 0.583
Si 0.074 0.175 0.308
F 0.877 0.447 0.316
F 0.772 0.859 0.825
F 0.923 0.066 0.392
F 0.884 0.361 0.805
F 0.640 0.383 0.110
F 0.589 0.018 0.655
F 0.839 0.000 0.232
F 0.865 0.627 0.668
F 0.239 0.719 0.914
F 0.128 0.342 0.012
F 0.417 0.588 0.578
F 0.275 0.909 0.313
F 0.329 0.462 0.753
F 0.317 0.350 0.388
F 0.230 0.967 0.764
F 0.220 0.291 0.229
F 0.809 0.548 0.509
F 0.322 0.788 0.101
F 0.978 0.973 0.581
F 0.541 0.288 0.931
F 0.718 0.771 0.008
F 0.534 0.938 0.497
Na has 6 or 8 F at 2.18–2.56 Å; Li has 4 or 5 F at 1.82–2.15 Å; Ti has 6 F at 1.80–2.11 Å; Si has 6 F at 1.66–1.73 Å.

The relaxation of Na3Li3Ti2Si2F22 on the coarser k-mesh, printed by the script:
step   energy/eV  volume/Å³  force/(eV/Å)  pressure/GPa  cycles
   1  -241.44584    385.789        0.4352         1.165      12
   2  -241.46555    378.121        0.4642         1.753      11
   3  -241.49768    375.053        0.1951        -0.112      11
   4   -241.5032     378.93        0.1586        -0.484      13
   5  -241.51685    377.862         0.038         0.158      11

VASP's OSZICAR for Na3Li3Ti2Si2F22, on the final 5×5×2 k-mesh:
       N       E                     dE             d eps       ncg     rms          rms(c)
DAV:   1    -0.241826963947E+03   -0.24183E+03   -0.44989E+00 11944   0.193E+01    0.420E+00
DAV:   2    -0.241542388994E+03    0.28457E+00   -0.89595E-01 13696   0.121E+01    0.270E+00
DAV:   3    -0.241522642619E+03    0.19746E-01   -0.10090E-01 14832   0.394E+00    0.177E+00
DAV:   4    -0.241519233037E+03    0.34096E-02   -0.43707E-02 14432   0.246E+00    0.346E-01
DAV:   5    -0.241517917536E+03    0.13155E-02   -0.13483E-02 13304   0.110E+00    0.138E-01
DAV:   6    -0.241517483360E+03    0.43418E-03   -0.28398E-03 14216   0.388E-01    0.610E-02
DAV:   7    -0.241517329471E+03    0.15389E-03   -0.46694E-04 13800   0.242E-01    0.355E-02
DAV:   8    -0.241517146608E+03    0.18286E-03   -0.84394E-05 10808   0.197E-01    0.204E-02
DAV:   9    -0.241517014250E+03    0.13236E-03   -0.16952E-04 12120   0.188E-01    0.181E-02
DAV:  10    -0.241517029674E+03   -0.15424E-04   -0.24008E-04 12416   0.104E-01    0.126E-02
DAV:  11    -0.241517029935E+03   -0.26120E-06   -0.10841E-05  6384   0.346E-02
   1 F= -.24151703E+03 E0= -.24151703E+03  d E =-.517566E-45

NaLi2TiSiF11, as DFT relaxed it:
P1; a 5.187, b 5.336, c 7.834, α 80.1, β 82.3, γ 72.7
Na 0.046 0.779 0.571
Li 0.261 0.051 0.214
Li 0.780 0.522 0.889
Ti 0.663 0.420 0.338
Si 0.402 0.145 0.785
F 0.797 0.541 0.123
F 0.605 0.281 0.865
F 0.146 0.431 0.794
F 0.403 0.743 0.362
F 0.912 0.086 0.333
F 0.666 0.867 0.764
F 0.209 0.021 0.692
F 0.411 0.303 0.252
F 0.888 0.512 0.459
F 0.510 0.282 0.575
F 0.302 0.016 0.984
Na has 6 F at 2.14–2.31 Å; Li has 4 F at 1.82–1.90 Å; Ti has 6 F at 1.81–2.03 Å; Si has 6 F at 1.65–1.77 Å.

The relaxation of NaLi2TiSiF11 on the coarser k-mesh, printed by the script:
step   energy/eV  volume/Å³  force/(eV/Å)  pressure/GPa  cycles
   1   -121.0452    207.709        0.4156         1.211      10
   2  -121.04198    203.582        0.4132         1.817      13
   3  -121.06741    205.663        0.0293         -0.08      15
   4  -121.07114    205.022        0.0617        -0.036      11
   5   -121.0739    204.468        0.0614         -0.15      11
   6  -121.07434    203.364        0.0509        -0.292      13
   7  -121.07546    203.107        0.0235         0.059      11
   8  -121.07573     203.19        0.0336        -0.028      12
   9  -121.07588    203.137        0.0094        -0.031      12

VASP's OSZICAR for NaLi2TiSiF11, on the final 5×5×3 k-mesh:
       N       E                     dE             d eps       ncg     rms          rms(c)
DAV:   1    -0.121564205722E+03   -0.12156E+03   -0.25229E+00  9120   0.260E+01    0.436E+00
DAV:   2    -0.121089525214E+03    0.47468E+00   -0.84323E-01  9520   0.164E+01    0.209E+00
DAV:   3    -0.121075985890E+03    0.13539E-01   -0.98296E-02 10452   0.471E+00    0.125E+00
DAV:   4    -0.121077162863E+03   -0.11770E-02   -0.37097E-02 10944   0.234E+00    0.281E-01
DAV:   5    -0.121075603047E+03    0.15598E-02   -0.72415E-03 10728   0.140E+00    0.136E-01
DAV:   6    -0.121075813371E+03   -0.21032E-03   -0.11880E-03  9384   0.259E-01    0.424E-02
DAV:   7    -0.121075781953E+03    0.31419E-04   -0.15741E-04 10676   0.226E-01    0.219E-02
DAV:   8    -0.121075766268E+03    0.15685E-04   -0.36955E-05  8120   0.429E-02    0.133E-02
DAV:   9    -0.121075756798E+03    0.94701E-05   -0.61794E-06  5196   0.410E-02    0.253E-03
DAV:  10    -0.121075755231E+03    0.15671E-05   -0.31103E-06  4256   0.190E-02
   1 F= -.12107576E+03 E0= -.12107576E+03  d E =-.284584E-19

Li2TiF6, as DFT relaxed it:
P-31m; a 4.826, b 4.826, c 4.410, α 90.0, β 90.0, γ 120.0
Li 2d 0.333 0.667 0.500
Ti 1a 0.000 0.000 0.000
F 6k 0.000 0.317 0.247
Li has 6 F at 1.99 Å; Ti has 6 F at 1.88 Å.

The relaxation of Li2TiF6 on the coarser k-mesh, printed by the script:
step  energy/eV  volume/Å³  force/(eV/Å)  pressure/GPa  cycles
   1  -71.79476     90.322        0.0087        -1.191      11
   2   -71.7988     88.527        0.0162           0.2      11
   3  -71.79914     88.941        0.0027        -0.166      13

VASP's OSZICAR for Li2TiF6, on the final 5×6×6 k-mesh:
       N       E                     dE             d eps       ncg     rms          rms(c)
DAV:   1    -0.723098369971E+02   -0.72310E+02   -0.27742E+00  4072   0.304E+01    0.496E+00
DAV:   2    -0.719363238029E+02    0.37351E+00   -0.15013E+00  4220   0.328E+01    0.258E+00
DAV:   3    -0.718026220654E+02    0.13370E+00   -0.16157E-01  4176   0.893E+00    0.791E-01
DAV:   4    -0.718046107800E+02   -0.19887E-02   -0.62921E-02  4300   0.442E+00    0.570E-01
DAV:   5    -0.717990788394E+02    0.55319E-02   -0.14406E-02  4200   0.267E+00    0.806E-02
DAV:   6    -0.717992382822E+02   -0.15944E-03   -0.85770E-04  4424   0.567E-01    0.540E-02
DAV:   7    -0.717992449349E+02   -0.66527E-05   -0.80174E-05  4104   0.214E-01    0.124E-02
DAV:   8    -0.717992403661E+02    0.45689E-05   -0.15867E-05  4020   0.531E-02    0.570E-03
DAV:   9    -0.717992350290E+02    0.53370E-05   -0.21675E-06  2464   0.351E-02    0.311E-03
DAV:  10    -0.717992407146E+02   -0.56856E-05   -0.68912E-07  1704   0.154E-02    0.815E-04
DAV:  11    -0.717992410447E+02   -0.33011E-06   -0.34970E-07  1624   0.919E-03
   1 F= -.71799241E+02 E0= -.71799241E+02  d E =-.649599E-64

TiF4, as DFT relaxed it:
Pnma; a 22.078, b 3.856, c 9.411, α 90.0, β 90.0, γ 90.0
Ti 4c 0.574 0.250 0.646
Ti 4c 0.098 0.250 0.446
Ti 4c 0.737 0.250 0.800
F 4c 0.070 0.250 0.643
F 4c 0.494 0.250 0.638
F 4c 0.797 0.250 0.921
F 4c 0.772 0.250 0.303
F 4c 0.421 0.250 0.337
F 4c 0.524 0.250 0.118
F 4c 0.090 0.250 0.034
F 4c 0.161 0.250 0.813
F 4c 0.400 0.250 0.964
F 4c 0.276 0.250 0.862
F 4c 0.638 0.250 0.214
F 4c 0.177 0.250 0.546
Ti has 6 F at 1.73–1.99 Å.

The relaxation of TiF4 on the coarser k-mesh, printed by the script:
step   energy/eV  volume/Å³  force/(eV/Å)  pressure/GPa  cycles
   1  -532.54789    841.485        0.1405         -1.21       9
   2  -532.62099    825.669        0.1338        -0.805      11
   3  -532.71191    808.374        0.0607        -0.289      11
   4  -532.72123    801.158        0.0187         0.058      11

VASP's OSZICAR for TiF4, on the final 6×3×1 k-mesh:
       N       E                     dE             d eps       ncg     rms          rms(c)
DAV:   1    -0.532970000378E+03   -0.53297E+03   -0.93403E+00  7893   0.205E+01    0.327E+00
DAV:   2    -0.532785593286E+03    0.18441E+00   -0.94863E-01  9207   0.946E+00    0.187E+00
DAV:   3    -0.532773988961E+03    0.11604E-01   -0.16948E-01  9369   0.381E+00    0.787E-01
DAV:   4    -0.532777214268E+03   -0.32253E-02   -0.33085E-02  9468   0.125E+00    0.302E-01
DAV:   5    -0.532777982306E+03   -0.76804E-03   -0.43362E-03  8775   0.604E-01    0.104E-01
DAV:   6    -0.532777991504E+03   -0.91981E-05   -0.57680E-04  9063   0.199E-01    0.369E-02
DAV:   7    -0.532778006671E+03   -0.15166E-04   -0.90531E-05  5337   0.894E-02
   1 F= -.53277801E+03 E0= -.53277801E+03  d E =-.179277E-16

The lowest states of the two searches for Na3Li3TiSi2F18, in the potential:
group  atoms  Å³/atom  meV/atom
C2/c      54    11.34       0.0
C2/c      54    11.34       0.0
P321      27    11.36       0.3
P321      27    11.36       0.3
P321      54    11.35       0.4
P321      54    11.35       0.4
R32       54    11.34       0.4
P21       54    11.36       0.8
P321      54    11.36       0.9
R32       27    11.37       0.9
P321      27    11.24       1.3
P3        27    11.26       5.9

The lowest of them:
C2/c; a 14.907, b 8.601, c 10.767, α 90.0, β 117.5, γ 90.0
Na 4d 0.750 0.750 0.500
Na 8f 0.585 0.743 0.000
Li 4e 0.000 0.925 0.750
Li 8f 0.829 0.588 0.251
Ti 4e 0.000 0.583 0.750
Si 8f 0.834 0.917 0.251
F 8f 0.905 0.436 0.640
F 8f 0.918 0.052 0.352
F 8f 0.566 0.071 0.640
F 8f 0.581 0.244 0.860
F 8f 0.775 0.925 0.352
F 8f 0.755 0.777 0.151
F 8f 0.910 0.774 0.352
F 8f 0.754 0.056 0.151
F 8f 0.893 0.919 0.151
Na has 6 F at 2.26–2.35 Å; Li has 6 F at 1.97–2.00 Å; Ti has 6 F at 1.86 Å; Si has 6 F at 1.68–1.69 Å.

The lowest states of the two searches for Na3Li3Ti2SiF18, in the potential:
group  atoms  Å³/atom  meV/atom
P21       54    11.71       0.0
P321      27    11.72       0.2
P321      27    11.72       0.2
C2/c      54    11.70       0.3
C2/c      54    11.71       0.4
C2/c      54    11.71       0.4
P21       54    11.38       0.6
C2        54    11.72       0.7
P321      54    11.71       0.7
P321      54    11.70       0.7
R32       54    11.70       0.7
R32       27    11.73       0.8

The lowest of them:
P21; a 4.821, b 8.702, c 15.076, α 90.0, β 90.0, γ 90.0
Na 2a 0.002 0.668 0.585
Na 2a 0.002 0.672 0.922
Na 2a 0.004 0.164 0.757
Li 2a 0.503 0.336 0.584
Li 2a 0.507 0.839 0.757
Li 2a 0.497 0.830 0.078
Ti 2a 0.501 0.001 0.586
Ti 2a 0.507 0.501 0.754
Si 2a 0.494 0.502 0.081
F 2a 0.286 0.353 0.471
F 2a 0.278 0.492 0.313
F 2a 0.284 0.658 0.462
F 2a 0.725 0.660 0.710
F 2a 0.722 0.354 0.697
F 2a 0.726 0.487 0.855
F 2a 0.719 0.491 0.516
F 2a 0.714 0.355 0.357
F 2a 0.713 0.659 0.368
F 2a 0.291 0.659 0.801
F 2a 0.292 0.494 0.651
F 2a 0.288 0.354 0.810
F 2a 0.689 0.499 0.174
F 2a 0.299 0.494 0.988
F 2a 0.304 0.865 0.965
F 2a 0.305 0.141 0.963
F 2a 0.707 0.867 0.871
F 2a 0.707 0.143 0.878
Na has 6 F at 2.29–2.34 Å; Li has 6 F at 1.97–2.02 Å; Ti has 6 F at 1.86 Å; Si has 6 F at 1.68–1.69 Å.

The lowest states of the two searches for Na2Li3TiSiF13, in the potential:
group  atoms  Å³/atom  meV/atom
P1        20    11.68       0.0
P1        20    11.68       0.0
P1        40    11.72       0.8
P1        20    11.77       1.7
P1        20    11.77       1.7
P1        40    11.60       3.2
P1        40    11.70       3.9
P1        40    11.70       4.3
P1        40    11.73       5.1
P1        40    11.76       5.5
P1        40    11.82       6.8
P1        40    11.83       7.6

The lowest of them:
P1; a 6.229, b 6.289, c 6.645, α 77.4, β 76.3, γ 69.0
Na 0.345 0.906 0.047
Na 0.713 0.265 0.045
Li 0.513 0.502 0.642
Li 0.037 0.421 0.564
Li 0.910 0.012 0.654
Ti 0.027 0.591 0.005
Si 0.498 0.045 0.490
F 0.970 0.908 0.978
F 0.215 0.062 0.575
F 0.351 0.557 0.925
F 0.774 0.045 0.403
F 0.715 0.624 0.067
F 0.547 0.998 0.737
F 0.021 0.657 0.712
F 0.569 0.764 0.489
F 0.053 0.553 0.278
F 0.455 0.098 0.241
F 0.093 0.284 0.996
F 0.409 0.334 0.497
F 0.791 0.318 0.697
Na has 6 or 7 F at 2.22–2.52 Å; Li has 4 or 5 F at 1.78–2.19 Å; Ti has 6 F at 1.82–1.91 Å; Si has 6 F at 1.66–1.71 Å.

The lowest states of the two searches for Na3Li2TiSiF13, in the potential:
group  atoms  Å³/atom  meV/atom
P1        40    12.25       0.0
C2        40    12.25       0.3
P1        20    12.33       0.7
P1        20    12.33       0.7
P1        20    12.41       1.7
P1        20    12.41       1.7
P1        40    12.20       1.8
P1        40    12.40       2.3
P1        40    12.65       2.5
P1        40    12.35       3.1
P1        40    12.36       3.3
P1        20    11.91       3.3

The lowest of them:
P1; a 6.804, b 7.654, c 10.153, α 67.9, β 89.9, γ 89.6
Na 0.587 0.555 0.285
Na 0.838 0.857 0.873
Na 0.086 0.293 0.811
Na 0.087 0.079 0.239
Na 0.586 0.301 0.793
Na 0.338 0.666 0.873
Li 0.343 0.693 0.577
Li 0.587 0.075 0.244
Li 0.830 0.126 0.577
Li 0.088 0.567 0.263
Ti 0.841 0.721 0.503
Ti 0.333 0.171 0.504
Si 0.335 0.899 0.051
Si 0.838 0.444 0.051
F 0.293 0.127 0.020
F 0.660 0.511 0.928
F 0.371 0.666 0.091
F 0.334 0.505 0.744
F 0.155 0.836 0.176
F 0.004 0.562 0.927
F 0.501 0.890 0.177
F 0.107 0.767 0.483
F 0.574 0.677 0.485
F 0.368 0.104 0.343
F 0.310 0.219 0.663
F 0.373 0.919 0.617
F 0.293 0.428 0.383
F 0.799 0.638 0.089
F 0.169 0.905 0.927
F 0.882 0.246 0.022
F 0.839 0.146 0.745
F 0.672 0.328 0.177
F 0.513 0.951 0.928
F 0.018 0.385 0.177
F 0.600 0.234 0.485
F 0.067 0.146 0.483
F 0.880 0.586 0.382
F 0.805 0.950 0.343
F 0.863 0.513 0.662
F 0.801 0.860 0.617
Na has 5 to 8 F at 2.10–2.56 Å; Li has 4 F at 1.77–1.97 Å; Ti has 6 F at 1.80–1.90 Å; Si has 6 F at 1.67–1.70 Å.

The lowest states of the two searches for Na3Li3Ti2Si2F22, in the potential:
group  atoms  Å³/atom  meV/atom
P1        32    12.06       0.0
P1        64    11.98       0.6
P1        32    12.16       1.0
P1        64    11.96       1.5
P1        32    11.87       1.7
P1        32    12.29       2.2
P1        64    13.24       3.6
P1        64    13.17       4.5
P1        64    13.13       5.5
P1        64    13.11       5.5
P1        64    13.21       5.7
P1        64    13.00       6.4

The lowest of them:
P1; a 5.021, b 5.087, c 15.435, α 82.5, β 80.8, γ 89.2
Na 0.124 0.077 0.904
Na 0.704 0.651 0.765
Na 0.307 0.725 0.556
Li 0.799 0.236 0.556
Li 0.417 0.141 0.332
Li 0.245 0.162 0.179
Ti 0.740 0.663 0.204
Ti 0.574 0.533 0.982
Si 0.886 0.789 0.419
Si 0.235 0.180 0.691
F 0.435 0.447 0.684
F 0.042 0.861 0.175
F 0.465 0.076 0.608
F 0.932 0.363 0.199
F 0.470 0.392 0.890
F 0.061 0.021 0.347
F 0.393 0.006 0.766
F 0.804 0.637 0.333
F 0.677 0.697 0.089
F 0.877 0.334 0.988
F 0.153 0.601 0.425
F 0.042 0.916 0.686
F 0.437 0.447 0.250
F 0.072 0.352 0.612
F 0.527 0.953 0.232
F 0.012 0.290 0.770
F 0.699 0.556 0.491
F 0.786 0.782 0.901
F 0.604 0.973 0.417
F 0.385 0.290 0.067
F 0.304 0.773 0.991
F 0.953 0.942 0.504
Na has 6 or 8 F at 2.20–2.59 Å; Li has 4 F at 1.80–1.98 Å; Ti has 6 F at 1.79–2.09 Å; Si has 6 F at 1.64–1.73 Å.

The lowest states of the two searches for NaLi2TiSiF11, in the potential:
group  atoms  Å³/atom  meV/atom
P1        16    12.98       0.0
P1        16    13.00       0.0
P-1       32    12.98       0.1
Cm        16    13.09       0.2
P-1       32    12.93       3.0
P1        32    12.85       5.8
P1        32    13.07       6.9
P1        16    13.50       7.6
P1        16    12.05       8.3
P1        32    11.64       8.4
P1        32    12.90       8.4
P1        16    11.75       8.4

The lowest of them:
P1; a 5.270, b 5.352, c 7.869, α 80.3, β 81.2, γ 72.7
Na 0.042 0.786 0.572
Li 0.271 0.040 0.214
Li 0.778 0.524 0.887
Ti 0.664 0.416 0.338
Si 0.402 0.149 0.785
F 0.787 0.536 0.122
F 0.583 0.302 0.864
F 0.141 0.425 0.784
F 0.387 0.723 0.356
F 0.929 0.098 0.338
F 0.671 0.879 0.774
F 0.233 0.007 0.692
F 0.437 0.268 0.261
F 0.862 0.542 0.453
F 0.520 0.276 0.577
F 0.294 0.031 0.982
Na has 6 F at 2.16–2.32 Å; Li has 4 F at 1.81–1.91 Å; Ti has 6 F at 1.81–2.02 Å; Si has 6 F at 1.64–1.76 Å.
